# A molecule's splitting by DFT for F1-1: Y12ZnSn4

Its self-consistent runs, the preliminary ones and those for corrections included. Energies and band edges depend on the cutoff and k-points, and different programs and functionals share no zero. A gap that is reported also takes in k-points off these meshes
| Program | Functional | Cutoff (eV) | Cell | Å³/atom | k-points | Energy (eV) | Band edges on its mesh (eV) | Pressure (GPa) | Largest force (eV/Å) |
| --- | --- | --- | --- | --- | --- | --- | --- | --- | --- |
| Our DFT code | r2scan | 500 | Y12Zn1Sn4 | 28.769 | 9 | −73805.84959 |  | 0.598 | 0.0368 |
| Our DFT code | r2scan | 500 | Y12Zn1Sn4 | 29.082 | 27 | −73805.85495 |  | −0.005 | 0.0079 |
| Our DFT code | r2scan | 500 | Y12Zn1Sn4 | 29.082 | 60 | −73805.85639 |  | −0.007 | 0.0101 |
| Our DFT code | r2scan | 500 | Y12Sn4Zn1 | 82.172 | 13 | −73797.48490 |  | −0.465 | 0.0090 |
| Our DFT code | r2scan | 500 | O1H2 | 650.000 | 1 | −600.36901 | −7.5530 −0.3188 | −0.000 | 0.0027 |
| Our DFT code | r2scan | 500 | Y12Sn4Zn1O1H2 | 69.846 | 7 | −74398.56890 |  | −0.430 | 0.1619 |
| Our DFT code | r2scan | 500 | Y12Sn4Zn1 | 82.172 | 7 | −73797.48383 | 1.6269 1.6558 | −0.464 | 0.0181 |
| Our DFT code | r2scan | 500 | Y12Sn4Zn1O1H2 | 69.846 | 7 | −74398.62033 | 1.8874 1.9475 | −0.491 | 0.2114 |
| Our DFT code | r2scan | 500 | Y12Sn4Zn1O1H2 | 69.846 | 7 | −74398.60524 | 1.7963 1.8152 | −0.430 | 0.3513 |
| Our DFT code | r2scan | 500 | Y12Sn4Zn1O1H2 | 69.846 | 7 | −74398.60469 | 1.8021 1.8032 | −0.347 | 0.2490 |
| Our DFT code | r2scan | 500 | Y12Sn4Zn1O1H2 | 69.846 | 7 | −74398.50710 |  | −0.473 | 0.2976 |
| Our DFT code | r2scan | 500 | Y12Sn4Zn1O1H2 | 69.846 | 7 | −74398.37146 |  | −0.306 | 0.2456 |
| Our DFT code | r2scan | 500 | Y12Sn4Zn1O1H2 | 69.846 | 7 | −74398.64628 | 1.8889 1.9354 | −0.521 | 0.2688 |
| Our DFT code | r2scan | 500 | Y12Sn4Zn1O1H2 | 69.846 | 7 | −74398.64761 | 1.8901 1.9372 | −0.514 | 0.1238 |
| Our DFT code | r2scan | 500 | Y12Sn4Zn1O1H2 | 69.846 | 7 | −74398.64812 | 1.8928 1.9404 | −0.514 | 0.1214 |
| Our DFT code | r2scan | 500 | Y12Sn4Zn1O1H2 | 69.846 | 7 | −74398.64829 | 1.8931 1.9406 | −0.512 | 0.1188 |
| Our DFT code | r2scan | 500 | Y12Sn4Zn1O1H2 | 69.846 | 7 | −74398.68543 | 1.8920 1.9360 | −0.558 | 0.6208 |
| Our DFT code | r2scan | 500 | Y12Sn4Zn1O1H2 | 69.846 | 7 | −74398.63836 |  | −0.370 | 0.3273 |
| Our DFT code | r2scan | 500 | Y12Sn4Zn1O1H2 | 69.846 | 7 | −74398.64272 |  | −0.364 | 0.2043 |
| Our DFT code | r2scan | 500 | Y12Sn4Zn1O1H2 | 69.846 | 7 | −74398.64391 |  | −0.359 | 0.1854 |
| Our DFT code | r2scan | 500 | Y12Sn4Zn1O1H2 | 69.846 | 7 | −74398.64372 |  | −0.372 | 0.1848 |
| Our DFT code | r2scan | 500 | Y12Sn4Zn1O1H2 | 69.846 | 7 | −74398.64419 |  | −0.367 | 0.1854 |
| Our DFT code | r2scan | 500 | Y12Sn4Zn1O1H2 | 69.846 | 7 | −74398.64425 |  | −0.367 | 0.1873 |
| Our DFT code | r2scan | 500 | Y12Sn4Zn1O1H2 | 69.846 | 7 | −74398.65227 |  | −0.375 | 0.2156 |
| Our DFT code | r2scan | 500 | Y12Sn4Zn1O1H2 | 69.846 | 7 | −74398.62487 | 1.8229 1.8317 | −0.449 | 0.6878 |
| Our DFT code | r2scan | 500 | Y12Sn4Zn1O1H2 | 69.846 | 7 | −74398.63041 |  | −0.426 | 0.2199 |
| Our DFT code | r2scan | 500 | Y12Sn4Zn1O1H2 | 69.846 | 7 | −74398.63580 |  | −0.429 | 0.1300 |
| Our DFT code | r2scan | 500 | Y12Sn4Zn1O1H2 | 69.846 | 7 | −74398.63828 |  | −0.430 | 0.2253 |
| Our DFT code | r2scan | 500 | Y12Sn4Zn1O1H2 | 69.846 | 7 | −74398.63892 |  | −0.426 | 0.1302 |
| Our DFT code | r2scan | 500 | Y12Sn4Zn1O1H2 | 69.846 | 7 | −74398.65965 |  | −0.453 | 0.4186 |
| Our DFT code | r2scan | 500 | Y12Sn4Zn1O1H2 | 69.846 | 7 | −74398.58430 |  | −0.424 | 0.1455 |
| Our DFT code | r2scan | 500 | Y12Sn4Zn1O1H2 | 69.846 | 7 | −74398.58595 |  | −0.429 | 0.1427 |
| Our DFT code | r2scan | 500 | Y12Sn4Zn1O1H2 | 69.846 | 7 | −74398.69934 |  | −0.444 | 1.2737 |
| Our DFT code | r2scan | 500 | Y12Sn4Zn1O1H2 | 69.846 | 7 | −74397.96325 |  | −0.487 | 0.2567 |
| Our DFT code | r2scan | 500 | Y12Sn4Zn1O1H2 | 69.846 | 7 | −74398.02592 |  | −0.525 | 0.1002 |
| Our DFT code | r2scan | 500 | Y12Sn4Zn1O1H2 | 69.846 | 7 | −74398.11702 | 1.8683 1.8855 | −0.542 | 0.1402 |
| Our DFT code | r2scan | 500 | Y12Sn4Zn1O1H2 | 69.846 | 7 | −74398.29611 |  | −0.615 | 0.2972 |
| Our DFT code | r2scan | 500 | Y12Sn4Zn1O1H2 | 69.846 | 7 | −74398.54737 |  | −0.482 | 0.2784 |
| Our DFT code | r2scan | 500 | Y12Sn4Zn1O1H2 | 69.846 | 7 | −74398.60848 |  | −0.396 | 0.2670 |
| Our DFT code | r2scan | 500 | Y12Sn4Zn1O1H2 | 69.846 | 7 | −74398.61333 |  | −0.404 | 0.1832 |
| Our DFT code | r2scan | 500 | Y12Sn4Zn1O1H2 | 69.846 | 7 | −74398.62343 |  | −0.407 | 0.2339 |
| Our DFT code | r2scan | 500 | Y12Sn4Zn1O1H2 | 69.846 | 7 | −74398.59428 |  | −0.433 | 0.2073 |
| Our DFT code | r2scan | 500 | Y12Sn4Zn1O1H2 | 69.846 | 7 | −74398.59242 |  | −0.420 | 0.1474 |
| Our DFT code | r2scan | 500 | Y12Sn4Zn1O1H2 | 69.846 | 7 | −74398.63004 |  | −0.408 | 0.1485 |
| Our DFT code | r2scan | 500 | Y12Sn4Zn1O1H2 | 69.846 | 7 | −74398.65055 | 1.7857 1.8131 | −0.416 | 0.2164 |
| Our DFT code | r2scan | 500 | Y12Sn4Zn1O1H2 | 69.846 | 7 | −74398.67161 | 1.8054 1.8514 | −0.439 | 0.2436 |
| Our DFT code | r2scan | 500 | Y12Sn4Zn1O1H2 | 69.846 | 7 | −74398.75787 | 1.8431 1.8796 | −0.444 | 0.2004 |
| Our DFT code | r2scan | 500 | Y12Sn4Zn1O1H2 | 69.846 | 7 | −74398.77440 | 1.8074 1.8102 | −0.424 | 0.2662 |
| Our DFT code | r2scan | 500 | Y12Sn4Zn1O1H2 | 69.846 | 7 | −74398.87037 |  | −0.503 | 0.1484 |
| Our DFT code | r2scan | 500 | Y12Sn4Zn1O1H2 | 69.846 | 7 | −74398.84631 | 1.7582 1.7646 | −0.500 | 0.1609 |
| Our DFT code | r2scan | 500 | Y12Sn4Zn1O1H2 | 69.846 | 7 | −74398.63982 |  | −0.366 | 0.2735 |
| Our DFT code | r2scan | 500 | Y12Sn4Zn1O1H2 | 69.846 | 7 | −74398.61355 | 1.7912 1.7950 | −0.394 | 0.1960 |
| Our DFT code | r2scan | 500 | Y12Sn4Zn1O1H2 | 69.846 | 7 | −74398.88572 |  | −0.495 | 0.0885 |
| Our DFT code | r2scan | 500 | Y12Sn4Zn1O1H2 | 69.846 | 7 | −74398.86326 | 1.8010 1.8058 | −0.491 | 0.0464 |
| Our DFT code | r2scan | 500 | Y12Sn4Zn1O1H2 | 69.846 | 7 | −74402.05674 |  | −0.371 | 0.3016 |
| Our DFT code | r2scan | 500 | Y12Sn4Zn1O1H2 | 69.846 | 13 | −74398.64975 | 1.9114 1.9398 | −0.512 | 0.1239 |
| Our DFT code | r2scan | 500 | Y12Sn4Zn1 | 82.172 | 13 | −73797.48491 |  | −0.465 | 0.0090 |
| Our DFT code | r2scan | 500 | Y12Sn4Zn1O1H2 | 69.846 | 13 | −74398.88506 |  | −0.497 | 0.0924 |
| Our DFT code | r2scan | 500 | Y12Sn4Zn1O1H2 | 69.846 | 13 | −74402.05909 |  | −0.372 | 0.3004 |

Further known sources of error: the slab's atoms that were held still.
